# Excerpts of the DFT runs: RbCu2BO3

Calculated with VASP (r²SCAN+rVV10).

The nominal charges in RbCu2BO3 are Rb +1, Cu +1, B +3 and O -2.

VASP, the last line of OSZICAR for every state that had DFT:
polymorph S3, state S3, 28 atoms: 1 F= -.28892127E+03 E0= -.28892127E+03  d E =-.201150E-27
    E0 / atoms = -288.92127 / 28 = -10.31862 eV
polymorph S13, state S13, 28 atoms: 1 F= -.28880083E+03 E0= -.28880083E+03  d E =-.216030E-19
    E0 / atoms = -288.80083 / 28 = -10.31432 eV
polymorph S2, state S2, 28 atoms: 1 F= -.28871908E+03 E0= -.28871908E+03  d E =-.537803E-14
    E0 / atoms = -288.71908 / 28 = -10.31140 eV
polymorph S1, state S1, 28 atoms: 1 F= -.28866416E+03 E0= -.28866416E+03  d E =-.650884E-28
    E0 / atoms = -288.66416 / 28 = -10.30943 eV
polymorph S6, state S6, 21 atoms: 1 F= -.21648148E+03 E0= -.21648148E+03  d E =-.461866E-16
    E0 / atoms = -216.48148 / 21 = -10.30864 eV
polymorph S4, state S4, 14 atoms: 1 F= -.14426827E+03 E0= -.14426827E+03  d E =-.607146E-29
    E0 / atoms = -144.26827 / 14 = -10.30488 eV
polymorph S7, state S7, 42 atoms: 1 F= -.43280330E+03 E0= -.43280330E+03  d E =-.115532E-22
    E0 / atoms = -432.80330 / 42 = -10.30484 eV
polymorph S5, state S5, 14 atoms: 1 F= -.14426505E+03 E0= -.14426505E+03  d E =-.484553E-26
    E0 / atoms = -144.26505 / 14 = -10.30465 eV
polymorph S73, state S73, 14 atoms: 1 F= -.14424783E+03 E0= -.14424783E+03  d E =-.255932E-16
    E0 / atoms = -144.24783 / 14 = -10.30342 eV
polymorph S8, state S8, 56 atoms: 1 F= -.57681836E+03 E0= -.57681836E+03  d E =-.607759E-16
    E0 / atoms = -576.81836 / 56 = -10.30033 eV
polymorph S91, state S91, 28 atoms: 1 F= -.28789760E+03 E0= -.28789760E+03  d E =-.647745E-18
    E0 / atoms = -287.89760 / 28 = -10.28206 eV

VASP's OSZICAR for state S3:
       N       E                     dE             d eps       ncg     rms          rms(c)
DAV:   1    -0.289429885531E+03   -0.28943E+03   -0.45474E+00  5490   0.268E+01    0.710E+00
DAV:   2    -0.289317570904E+03    0.11231E+00   -0.53378E+00  5430   0.285E+01    0.990E+00
DAV:   3    -0.288922954729E+03    0.39462E+00   -0.10763E+00  4905   0.147E+01    0.397E+00
DAV:   4    -0.288914655731E+03    0.82990E-02   -0.32593E-01  7215   0.384E+00    0.339E+00
DAV:   5    -0.288919349431E+03   -0.46937E-02   -0.82080E-02  7770   0.176E+00    0.658E+00
DAV:   6    -0.288922407473E+03   -0.30580E-02   -0.12505E-02  6810   0.792E-01    0.780E+00
DAV:   7    -0.288922365756E+03    0.41716E-04   -0.38628E-03  6585   0.680E-01    0.486E+00
DAV:   8    -0.288923019150E+03   -0.65339E-03   -0.19376E-02  6345   0.177E+00    0.865E+00
DAV:   9    -0.288923281793E+03   -0.26264E-03   -0.97942E-03  6405   0.112E+00    0.754E+00
DAV:  10    -0.288921478474E+03    0.18033E-02   -0.51643E-03  6840   0.863E-01    0.323E+00
DAV:  11    -0.288921329812E+03    0.14866E-03   -0.89816E-04  7725   0.240E-01    0.216E+00
DAV:  12    -0.288921256733E+03    0.73079E-04   -0.51218E-04  6720   0.185E-01    0.320E-01
DAV:  13    -0.288921271669E+03   -0.14935E-04   -0.18105E-04  5910   0.718E-02    0.175E-01
DAV:  14    -0.288921274062E+03   -0.23931E-05   -0.19113E-05  3795   0.276E-02
   1 F= -.28892127E+03 E0= -.28892127E+03  d E =-.201150E-27

VASP's OUTCAR for state S3, positions and forces, with the atoms in the order B B B B O O O O O O O O O O O O Cu Cu Cu Cu Cu Cu Cu Cu Rb Rb Rb Rb:
 POSITION                                       TOTAL-FORCE (eV/Angst)
 -----------------------------------------------------------------------------------
      5.66873     -1.47783      2.54679         0.000213     -0.000481      0.000342
      5.66873      1.47783      7.39633         0.000213      0.000481     -0.000342
      2.30201      1.47783      7.51836        -0.000213      0.000481      0.000342
      2.30201     -1.47783      2.42477        -0.000213     -0.000481     -0.000342
      1.96468      2.61550      6.84562         0.000356      0.000849      0.000036
      1.96468     -2.61550      3.09750         0.000356     -0.000849     -0.000036
      2.44048     -0.30555      3.18627         0.000398      0.002841     -0.000924
      2.46642      1.44234      8.86311        -0.000039     -0.000140     -0.000825
      2.46642     -1.44234      1.08001        -0.000039      0.000140      0.000825
      2.44048      0.30555      6.75686         0.000398     -0.002841      0.000924
      5.53027      0.30555      8.15783        -0.000398     -0.002841     -0.000924
      5.50432     -1.44234      3.89155         0.000039      0.000140     -0.000825
      5.53027     -0.30555      1.78529        -0.000398      0.002841      0.000924
      5.50432      1.44234      6.05158         0.000039     -0.000140      0.000825
      6.00606     -2.61550      1.87406        -0.000356     -0.000849      0.000036
      6.00606      2.61550      8.06906        -0.000356      0.000849     -0.000036
      2.62458     -0.00000      4.97156        -0.005710      0.000000      0.000000
      2.65516      0.00000      0.00000         0.000814     -0.000000      0.000000
      5.34616      0.00000      0.00000         0.005710      0.000000      0.000000
      5.31558     -0.00000      4.97156        -0.000814     -0.000000      0.000000
      5.60585      1.38387      2.48054         0.004756      0.001176     -0.001851
      5.60585     -1.38387      7.46258         0.004756     -0.001176      0.001851
      2.36489     -1.38387      7.45210        -0.004756     -0.001176     -0.001851
      2.36489      1.38387      2.49102        -0.004756      0.001176      0.001851
      3.96936      3.44647      5.00141        -0.000719      0.001737     -0.000445
      4.00138     -3.44647      0.02985         0.000719     -0.001737     -0.000445
      4.00138      3.44647      9.91328         0.000719      0.001737      0.000445
      3.96936     -3.44647      4.94172        -0.000719     -0.001737      0.000445
 -----------------------------------------------------------------------------------
    total drift:                                0.000000     -0.000008      0.000000
